# Self-consistent phonons for Hf9GaMo4: Hf8GaMo4

Its self-consistent runs, the preliminary ones and those for corrections included. Energies and band edges depend on the cutoff and k-points, and different programs and functionals share no zero
| Program | Functional | Cutoff (eV) | Cell | Å³/atom | k-points | Energy (eV) | Pressure (GPa) | Largest force (eV/Å) |
| --- | --- | --- | --- | --- | --- | --- | --- | --- |
| Our DFT code | r2scan+rvv10 | 500 | Hf18Mo8Ga2 | 19.847 | 6 | −330457.18654 | 0.268 | 0.0296 |
| Our DFT code | r2scan+rvv10 | 500 | Hf18Mo8Ga2 | 19.885 | 15 | −330457.20431 | −0.010 | 0.0051 |
| Our DFT code | r2scan+rvv10 | 500 | Hf18Mo8Ga2 | 19.885 | 28 | −330457.23290 | 0.003 | 0.0071 |
| Our DFT code | r2scan+rvv10 | 500 | Hf18Mo8Ga2 | 19.885 | 24 | −330457.21915 | −0.009 | 0.0171 |
| Our DFT code | r2scan+rvv10 | 500 | Hf18Mo8Ga2 | 20.254 | 24 | −330452.55136 | −1.041 | 3.5253 |
| Our DFT code | r2scan+rvv10 | 500 | Hf18Mo8Ga2 | 20.254 | 24 | −330453.49114 | −1.678 | 3.1633 |
| Our DFT code | r2scan+rvv10 | 500 | Hf18Mo8Ga2 | 20.254 | 24 | −330453.94880 | −1.006 | 2.9144 |
| Our DFT code | r2scan+rvv10 | 500 | Hf18Mo8Ga2 | 20.254 | 24 | −330453.60120 | −0.830 | 3.2173 |
| Our DFT code | r2scan+rvv10 | 500 | Hf18Mo8Ga2 | 20.254 | 24 | −330453.34723 | −0.939 | 3.1987 |
| Our DFT code | r2scan+rvv10 | 500 | Hf18Mo8Ga2 | 20.254 | 24 | −330454.23760 | −1.583 | 2.5035 |
| Our DFT code | r2scan+rvv10 | 500 | Hf18Mo8Ga2 | 20.254 | 24 | −330453.87505 | −0.413 | 4.3317 |
| Our DFT code | r2scan+rvv10 | 500 | Hf18Mo8Ga2 | 20.254 | 24 | −330454.01118 | −1.291 | 2.6929 |
| Our DFT code | r2scan+rvv10 | 500 | Hf18Mo8Ga2 | 20.254 | 24 | −330453.14450 | −0.523 | 4.0888 |
| Our DFT code | r2scan+rvv10 | 500 | Hf18Mo8Ga2 | 20.254 | 24 | −330453.10190 | −0.066 | 3.3040 |
